# Excerpts of the DFT runs: Sc2SnI8

Calculated with VASP (r²SCAN+rVV10).

The nominal charges in Sc2SnI8 are Sc +3, Sn +2 and I -1.

VASP, the last line of OSZICAR for every state that had DFT:
polymorph F1, state F1-1, 22 atoms: 1 F= -.51840561E+03 E0= -.51840561E+03  d E =-.808417E-46
    E0 / atoms = -518.40561 / 22 = -23.56389 eV
polymorph F2, state F2-1, 44 atoms: 1 F= -.10367374E+04 E0= -.10367374E+04  d E =-.128133E-38
    E0 / atoms = -1036.73740 / 44 = -23.56221 eV
polymorph S19, state S19, 22 atoms: 1 F= -.51836773E+03 E0= -.51836773E+03  d E =-.563548E-49
    E0 / atoms = -518.36773 / 22 = -23.56217 eV
polymorph S7, state S7, 44 atoms: 1 F= -.10367276E+04 E0= -.10367276E+04  d E =-.463983E-41
    E0 / atoms = -1036.72760 / 44 = -23.56199 eV
polymorph F3, state F3-1, 22 atoms: 1 F= -.51835339E+03 E0= -.51835339E+03  d E =-.102800E-40
    E0 / atoms = -518.35339 / 22 = -23.56152 eV
polymorph S36, state S36, 44 atoms: 1 F= -.10366801E+04 E0= -.10366801E+04  d E =-.167139E-39
    E0 / atoms = -1036.68010 / 44 = -23.56091 eV
polymorph S37, state S37, 22 atoms: 1 F= -.51833327E+03 E0= -.51833327E+03  d E =-.139772E-36
    E0 / atoms = -518.33327 / 22 = -23.56060 eV
polymorph F2, state F2-6, 44 atoms: 1 F= -.10365025E+04 E0= -.10365025E+04  d E =-.104776E-20
    E0 / atoms = -1036.50250 / 44 = -23.55688 eV
polymorph F1, state F1-3, 44 atoms: 1 F= -.10364644E+04 E0= -.10364644E+04  d E =-.476875E-28
    E0 / atoms = -1036.46440 / 44 = -23.55601 eV
polymorph F3, state F3-3, 22 atoms: 1 F= -.51818170E+03 E0= -.51818170E+03  d E =-.547062E-40
    E0 / atoms = -518.18170 / 22 = -23.55371 eV
polymorph S169, state S169, 44 atoms: 1 F= -.10363593E+04 E0= -.10363593E+04  d E =-.454120E-30
    E0 / atoms = -1036.35930 / 44 = -23.55362 eV
polymorph S174, state S174, 22 atoms: 1 F= -.51817582E+03 E0= -.51817582E+03  d E =-.889845E-15
    E0 / atoms = -518.17582 / 22 = -23.55345 eV
polymorph S191, state S191, 22 atoms: 1 F= -.51815373E+03 E0= -.51815373E+03  d E =-.859023E-15
    E0 / atoms = -518.15373 / 22 = -23.55244 eV
polymorph S770, state S770, 22 atoms: 1 F= -.51792618E+03 E0= -.51792618E+03  d E =-.268424E-14
    E0 / atoms = -517.92618 / 22 = -23.54210 eV
polymorph S1148, state S1148, 22 atoms: 1 F= -.51788130E+03 E0= -.51788130E+03  d E =-.278538E-29
    E0 / atoms = -517.88130 / 22 = -23.54006 eV
polymorph F1, state F1-SQS, 44 atoms: 1 F= -.10353694E+04 E0= -.10353694E+04  d E =-.512973E-26
    E0 / atoms = -1035.36940 / 44 = -23.53112 eV
The same for the competing phases that are in no reaction up to 1200 K:
I3Sc (a lone molecule), 4 atoms: 1 F= -.89889577E+02 E0= -.89889577E+02  d E =-.543409E-15
    E0 / atoms = -89.88958 / 4 = -22.47239 eV

VASP's OSZICAR for state F1-1:
       N       E                     dE             d eps       ncg     rms          rms(c)
DAV:   1    -0.518372266898E+03   -0.51837E+03   -0.55783E+00  5536   0.116E+01    0.398E+00
DAV:   2    -0.518401405831E+03   -0.29139E-01   -0.58238E-01  6632   0.516E+00    0.340E+00
DAV:   3    -0.518403376663E+03   -0.19708E-02   -0.52961E-02  6456   0.170E+00    0.164E+00
DAV:   4    -0.518405629689E+03   -0.22530E-02   -0.27857E-02  6136   0.638E-01    0.208E-01
DAV:   5    -0.518406043609E+03   -0.41392E-03   -0.74937E-03  5720   0.332E-01    0.379E-01
DAV:   6    -0.518406100492E+03   -0.56883E-04   -0.54692E-04  5336   0.107E-01    0.440E-01
DAV:   7    -0.518405953600E+03    0.14689E-03   -0.13190E-04  4808   0.680E-02    0.387E-01
DAV:   8    -0.518405756905E+03    0.19670E-03   -0.64960E-04  5296   0.912E-02    0.223E-01
DAV:   9    -0.518405692276E+03    0.64629E-04   -0.14628E-04  4920   0.613E-02    0.154E-01
DAV:  10    -0.518405678450E+03    0.13825E-04   -0.13470E-05  3064   0.263E-02    0.145E-01
DAV:  11    -0.518405634449E+03    0.44001E-04   -0.12585E-05  2904   0.549E-02    0.960E-02
DAV:  12    -0.518405611671E+03    0.22778E-04   -0.18708E-05  2864   0.377E-02    0.657E-02
DAV:  13    -0.518405614207E+03   -0.25355E-05   -0.73242E-06  2464   0.596E-02
   1 F= -.51840561E+03 E0= -.51840561E+03  d E =-.808417E-46

VASP's OUTCAR for state F1-1, positions and forces, with the atoms in the order Sc Sc Sc Sc Sn Sn I I I I I I I I I I I I I I I I:
 POSITION                                       TOTAL-FORCE (eV/Angst)
 -----------------------------------------------------------------------------------
      5.51387      4.88011      7.21071         0.003123      0.001952      0.001315
      5.47075      6.11932      3.24816         0.000868      0.008539     -0.003995
      9.21402      4.26516      9.13967        -0.003123     -0.001952     -0.001315
      9.25714      3.02594     13.10222        -0.000868     -0.008539      0.003995
      9.17975      6.79529      1.22568         0.001357      0.003052     -0.014862
      5.54814      2.34998     15.12470        -0.001357     -0.003052      0.014862
      2.90757      1.27406      1.87109        -0.004988      0.011147     -0.002746
     10.51841      6.43481      7.75834        -0.002129      0.000890      0.011555
      4.33009      5.03605      0.80528        -0.000132     -0.012375     -0.007494
      6.61671      7.09149      5.71181        -0.003623      0.003776      0.001082
      7.83275      4.54897      2.67419         0.004085     -0.028285     -0.002097
      6.84222      0.55735      3.74456        -0.003051      0.011631      0.010569
     10.39780      4.10922     15.54510         0.000132      0.012375      0.007494
      7.89312      3.27150      6.77191         0.000343      0.006852      0.006995
      6.83477      5.87377      9.57847        -0.000343     -0.006852     -0.006995
      6.89514      4.59630     13.67619        -0.004085      0.028285      0.002097
      4.20948      2.71046      8.59204         0.002129     -0.000890     -0.011555
      7.88567      8.58792     12.60582         0.003051     -0.011631     -0.010569
      8.11118      2.05377     10.63857         0.003623     -0.003776     -0.001082
     10.34465      5.24588     11.61343        -0.006563      0.008428      0.005183
      4.38324      3.89938      4.73695         0.006563     -0.008428     -0.005183
     11.82032      7.87120     14.47929         0.004988     -0.011147      0.002746
 -----------------------------------------------------------------------------------
    total drift:                               -0.000000      0.000000      0.000000
